# Phonons of F1-1 in DFT: Na15TaVSbO15

Calculated with VASP (r²SCAN+rVV10) and phonopy.

## The displacements

| Run | Atom | Displacement (Å) | Energy above the undisplaced cell (meV) | Restoring force over displacement (eV/Å²) | Electronic steps |
| --- | --- | --- | --- | --- | --- |
| 1 | O 1 | −0.0133 0.0100 −0.0111 | 2.91 | 13.796 | 13 |
| 2 | O 1 | 0.0063 0.0000 −0.0190 | 3.01 | 15.011 | 13 |
| 3 | O 3 | 0.0000 −0.0200 0.0000 | 4.87 | 23.118 | 13 |
| 4 | O 3 | −0.0133 0.0100 −0.0111 | 1.36 | 6.563 | 13 |
| 5 | O 3 | 0.0063 0.0000 −0.0190 | 1.23 | 6.141 | 13 |
| 6 | O 5 | −0.0133 0.0100 −0.0111 | 2.65 | 12.999 | 13 |
| 7 | O 5 | 0.0063 0.0000 −0.0190 | 2.82 | 14.550 | 13 |
| 8 | O 9 | −0.0133 0.0100 −0.0111 | 0.77 | 3.630 | 13 |
| 9 | O 9 | 0.0063 0.0000 −0.0190 | 5.72 | 27.962 | 13 |
| 10 | O 11 | −0.0133 0.0100 −0.0111 | 4.21 | 20.253 | 13 |
| 11 | O 11 | 0.0063 0.0000 −0.0190 | 4.70 | 23.433 | 13 |
| 12 | O 13 | 0.0000 −0.0200 0.0000 | 2.39 | 11.146 | 13 |
| 13 | O 13 | −0.0133 0.0100 −0.0111 | 1.74 | 8.178 | 13 |
| 14 | O 13 | 0.0063 0.0000 −0.0190 | 1.83 | 8.992 | 13 |
| 15 | O 15 | 0.0000 −0.0200 0.0000 | 2.68 | 12.607 | 13 |
| 16 | O 15 | −0.0133 0.0100 −0.0111 | 2.30 | 11.296 | 13 |
| 17 | O 15 | 0.0063 0.0000 −0.0190 | 2.16 | 10.131 | 13 |
| 18 | O 21 | −0.0133 0.0100 −0.0111 | 4.58 | 23.412 | 12 |
| 19 | O 21 | 0.0063 0.0000 −0.0190 | 2.94 | 15.816 | 14 |
| 20 | O 23 | 0.0000 −0.0200 0.0000 | 3.07 | 14.694 | 14 |
| 21 | O 23 | −0.0133 0.0100 −0.0111 | 1.62 | 7.878 | 13 |
| 22 | O 23 | 0.0063 0.0000 −0.0190 | 2.45 | 12.297 | 13 |
| 23 | O 25 | 0.0000 −0.0200 0.0000 | 2.80 | 13.404 | 13 |
| 24 | O 25 | −0.0133 0.0100 −0.0111 | 2.89 | 14.083 | 13 |
| 25 | O 25 | 0.0063 0.0000 −0.0190 | 1.21 | 5.581 | 13 |
| 26 | Na 31 | 0.0000 −0.0200 0.0000 | 0.73 | 4.120 | 13 |
| 27 | Na 31 | −0.0133 0.0100 −0.0111 | 1.04 | 4.672 | 13 |
| 28 | Na 31 | 0.0063 0.0000 −0.0190 | 1.18 | 5.584 | 13 |
| 29 | Na 33 | 0.0000 −0.0200 0.0000 | 1.27 | 6.473 | 14 |
| 30 | Na 33 | −0.0133 0.0100 −0.0111 | 1.17 | 6.036 | 13 |
| 31 | Na 33 | 0.0063 0.0000 −0.0190 | 0.88 | 5.027 | 14 |
| 32 | Na 35 | 0.0000 −0.0200 0.0000 | 1.20 | 5.213 | 13 |
| 33 | Na 35 | −0.0133 0.0100 −0.0111 | 1.13 | 5.536 | 13 |
| 34 | Na 35 | 0.0063 0.0000 −0.0190 | 1.05 | 4.055 | 13 |
| 35 | Na 37 | 0.0000 −0.0200 0.0000 | 0.80 | 3.605 | 13 |
| 36 | Na 37 | −0.0133 0.0100 −0.0111 | 0.84 | 3.176 | 13 |
| 37 | Na 37 | 0.0063 0.0000 −0.0190 | 0.96 | 3.799 | 13 |
| 38 | Na 39 | −0.0133 0.0100 −0.0111 | 1.25 | 5.344 | 13 |
| 39 | Na 39 | 0.0063 0.0000 −0.0190 | 1.15 | 5.334 | 14 |
| 40 | Na 45 | 0.0000 −0.0200 0.0000 | 1.35 | 6.750 | 13 |
| 41 | Na 45 | −0.0133 0.0100 −0.0111 | 1.30 | 6.765 | 13 |
| 42 | Na 45 | 0.0063 0.0000 −0.0190 | 0.87 | 3.198 | 15 |
| 43 | Na 47 | 0.0000 −0.0200 0.0000 | 0.85 | 3.506 | 13 |
| 44 | Na 47 | −0.0133 0.0100 −0.0111 | 1.17 | 4.879 | 13 |
| 45 | Na 47 | 0.0063 0.0000 −0.0190 | 1.40 | 7.050 | 13 |
| 46 | Na 49 | −0.0133 0.0100 −0.0111 | 0.79 | 3.574 | 14 |
| 47 | Na 49 | 0.0063 0.0000 −0.0190 | 0.86 | 3.252 | 13 |
| 48 | Na 59 | −0.0133 0.0100 −0.0111 | 1.15 | 4.840 | 13 |
| 49 | Na 59 | 0.0063 0.0000 −0.0190 | 1.18 | 5.390 | 13 |
| 50 | V 61 | −0.0133 0.0100 −0.0111 | 10.29 | 50.634 | 13 |
| 51 | V 61 | 0.0063 0.0000 −0.0190 | 10.41 | 51.444 | 13 |
| 52 | Sb 63 | −0.0133 0.0100 −0.0111 | 6.84 | 33.793 | 14 |
| 53 | Sb 63 | 0.0063 0.0000 −0.0190 | 6.92 | 34.639 | 13 |
| 54 | Ta 65 | −0.0133 0.0100 −0.0111 | 8.41 | 41.299 | 13 |
| 55 | Ta 65 | 0.0063 0.0000 −0.0190 | 8.43 | 42.258 | 13 |
| 56 | O 1 | 0.0133 −0.0100 0.0111 | 2.71 | 13.366 | 13 |
| 57 | O 1 | −0.0063 0.0000 0.0190 | 2.87 | 14.408 | 13 |
| 58 | O 3 | 0.0000 0.0200 0.0000 | 4.31 | 21.813 | 13 |
| 59 | O 3 | 0.0133 −0.0100 0.0111 | 1.45 | 6.536 | 13 |
| 60 | O 3 | −0.0063 0.0000 0.0190 | 1.40 | 6.032 | 13 |
| 61 | O 5 | 0.0133 −0.0100 0.0111 | 2.84 | 13.457 | 13 |
| 62 | O 5 | −0.0063 0.0000 0.0190 | 3.10 | 15.079 | 13 |
| 63 | O 9 | 0.0133 −0.0100 0.0111 | 0.87 | 3.627 | 13 |
| 64 | O 9 | −0.0063 0.0000 0.0190 | 4.98 | 25.517 | 13 |
| 65 | O 11 | 0.0133 −0.0100 0.0111 | 3.90 | 19.388 | 13 |
| 66 | O 11 | −0.0063 0.0000 0.0190 | 4.42 | 22.187 | 13 |
| 67 | O 13 | 0.0000 0.0200 0.0000 | 2.21 | 10.857 | 13 |
| 68 | O 13 | 0.0133 −0.0100 0.0111 | 1.71 | 8.107 | 13 |
| 69 | O 13 | −0.0063 0.0000 0.0190 | 1.98 | 9.061 | 13 |
| 70 | O 15 | 0.0000 0.0200 0.0000 | 2.48 | 12.226 | 13 |
| 71 | O 15 | 0.0133 −0.0100 0.0111 | 2.47 | 11.597 | 13 |
| 72 | O 15 | −0.0063 0.0000 0.0190 | 2.09 | 10.164 | 13 |
| 73 | O 21 | 0.0133 −0.0100 0.0111 | 5.28 | 24.940 | 13 |
| 74 | O 21 | −0.0063 0.0000 0.0190 | 3.50 | 16.345 | 15 |
| 75 | O 23 | 0.0000 0.0200 0.0000 | 2.93 | 14.303 | 13 |
| 76 | O 23 | 0.0133 −0.0100 0.0111 | 1.70 | 7.772 | 13 |
| 77 | O 23 | −0.0063 0.0000 0.0190 | 2.68 | 12.391 | 13 |
| 78 | O 25 | 0.0000 0.0200 0.0000 | 2.66 | 12.955 | 14 |
| 79 | O 25 | 0.0133 −0.0100 0.0111 | 3.10 | 14.867 | 13 |
| 80 | O 25 | −0.0063 0.0000 0.0190 | 1.23 | 5.605 | 13 |
| 81 | Na 31 | 0.0000 0.0200 0.0000 | 0.90 | 3.962 | 14 |
| 82 | Na 31 | 0.0133 −0.0100 0.0111 | 0.85 | 3.778 | 13 |
| 83 | Na 31 | −0.0063 0.0000 0.0190 | 1.28 | 4.815 | 13 |
| 84 | Na 33 | 0.0000 0.0200 0.0000 | 1.40 | 7.145 | 13 |
| 85 | Na 33 | 0.0133 −0.0100 0.0111 | 1.17 | 5.503 | 14 |
| 86 | Na 33 | −0.0063 0.0000 0.0190 | 1.06 | 3.155 | 13 |
| 87 | Na 35 | 0.0000 0.0200 0.0000 | 0.74 | 3.603 | 13 |
| 88 | Na 35 | 0.0133 −0.0100 0.0111 | 1.30 | 6.059 | 13 |
| 89 | Na 35 | −0.0063 0.0000 0.0190 | 0.88 | 4.351 | 13 |
| 90 | Na 37 | 0.0000 0.0200 0.0000 | 0.75 | 2.687 | 15 |
| 91 | Na 37 | 0.0133 −0.0100 0.0111 | 0.87 | 4.068 | 14 |
| 92 | Na 37 | −0.0063 0.0000 0.0190 | 0.76 | 3.483 | 13 |
| 93 | Na 39 | 0.0133 −0.0100 0.0111 | 1.27 | 5.672 | 13 |
| 94 | Na 39 | −0.0063 0.0000 0.0190 | 1.09 | 5.794 | 13 |
| 95 | Na 45 | 0.0000 0.0200 0.0000 | 1.43 | 6.556 | 13 |
| 96 | Na 45 | 0.0133 −0.0100 0.0111 | 1.34 | 6.066 | 13 |
| 97 | Na 45 | −0.0063 0.0000 0.0190 | 0.89 | 3.946 | 13 |
| 98 | Na 47 | 0.0000 0.0200 0.0000 | 1.15 | 4.425 | 13 |
| 99 | Na 47 | 0.0133 −0.0100 0.0111 | 0.92 | 3.906 | 13 |
| 100 | Na 47 | −0.0063 0.0000 0.0190 | 1.22 | 5.347 | 14 |
| 101 | Na 49 | 0.0133 −0.0100 0.0111 | 0.90 | 3.382 | 13 |
| 102 | Na 49 | −0.0063 0.0000 0.0190 | 0.73 | 4.285 | 13 |
| 103 | Na 59 | 0.0133 −0.0100 0.0111 | 1.06 | 5.585 | 13 |
| 104 | Na 59 | −0.0063 0.0000 0.0190 | 0.87 | 4.847 | 14 |
| 105 | V 61 | 0.0133 −0.0100 0.0111 | 10.08 | 50.296 | 13 |
| 106 | V 61 | −0.0063 0.0000 0.0190 | 10.53 | 53.339 | 13 |
| 107 | Sb 63 | 0.0133 −0.0100 0.0111 | 6.86 | 33.768 | 15 |
| 108 | Sb 63 | −0.0063 0.0000 0.0190 | 6.95 | 34.734 | 13 |
| 109 | Ta 65 | 0.0133 −0.0100 0.0111 | 8.47 | 42.111 | 13 |
| 110 | Ta 65 | −0.0063 0.0000 0.0190 | 8.74 | 43.623 | 13 |

## The run that the report quotes

```
DAV:   7    -0.589806724121E+03    0.35615E-02   -0.10008E-02  6390   0.536E-01    0.517E-01
DAV:   8    -0.589804077180E+03    0.26469E-02   -0.59729E-03  6420   0.574E-01    0.223E-01
DAV:   9    -0.589804119644E+03   -0.42464E-04   -0.18902E-03  6225   0.192E-01    0.125E-01
DAV:  10    -0.589803981552E+03    0.13809E-03   -0.30428E-04  6210   0.150E-01    0.505E-02
DAV:  11    -0.589803978862E+03    0.26892E-05   -0.48070E-05  4950   0.245E-02    0.176E-02
DAV:  12    -0.589803969383E+03    0.94798E-05   -0.64264E-06  4500   0.201E-02    0.394E-03
DAV:  13    -0.589803968825E+03    0.55763E-06   -0.13672E-06  2745   0.103E-02
   1 F= -.58980397E+03 E0= -.58980397E+03  d E =-.133873E-11
```

```
  FREE ENERGIE OF THE ION-ELECTRON SYSTEM (eV)
  ---------------------------------------------------
  free  energy   TOTEN  =      -589.80396883 eV

  energy  without entropy=     -589.80396883  energy(sigma->0) =     -589.80396883
 POSITION                                       TOTAL-FORCE (eV/Angst)
 -----------------------------------------------------------------------------------
      1.06110     -0.00000     -5.74862         0.000893     -0.000000     -0.003233
      2.85131     -0.00000    -11.15533        -0.002821     -0.000000      0.005323
     -4.36670      1.38510     -6.31737        -0.077908     -0.057011      0.099538
     -2.57649      1.38510    -11.72408         0.005809      0.005247     -0.005164
     -0.23648     -0.00000     -9.54683         0.003849     -0.000000     -0.000221
     -2.02669     -0.00000     -4.14011        -0.003575     -0.000000      0.002486
     -4.36670     -1.38510     -6.31737        -0.077908      0.057011      0.099538
     -2.57649     -1.38510    -11.72408         0.005809     -0.005247     -0.005164
     -4.66626     -0.00000    -10.34131         0.004779     -0.000000     -0.015221
     -2.87604     -0.00000    -15.74802        -0.294971      0.000000      0.424451
      0.65935     -4.88271    -12.81343        -0.005678      0.000000      0.005920
     -1.13086     -4.88271     -7.40672         0.001762     -0.000000     -0.002015
      0.05076     -8.31389     -2.69387        -0.004376     -0.009591      0.001860
      1.84097     -8.31389     -8.10058         0.005043      0.003257     -0.002756
     -0.91506      1.45347     -7.20148         0.006440     -0.000354     -0.002139
      0.87515      1.45347    -12.60820        -0.002895     -0.000249      0.001881
      0.05076     -1.45153     -2.69387        -0.004376      0.009591      0.001860
      1.84097     -1.45153     -8.10058         0.005043     -0.003257     -0.002756
     -0.91506     -1.45347     -7.20148         0.006440      0.000354     -0.002139
      0.87515     -1.45347    -12.60820        -0.002895      0.000249      0.001881
      0.26224     -4.88271     -2.34928         0.109046      0.000000      0.339618
      2.05245     -4.88271     -7.75600        -0.003036      0.000000     -0.031603
     -2.30972     -3.54067     -4.58225        -0.006524     -0.003006      0.000363
     -0.51951     -3.54067     -9.98896         0.007000      0.000959     -0.002971
     -3.11991     -3.48483     -9.12802         0.007815     -0.006249     -0.000854
     -1.32970     -3.48483    -14.53473        -0.006137      0.004582      0.004437
     -2.30972     -6.22475     -4.58225        -0.006524      0.003006      0.000363
     -0.51951     -6.22475     -9.98896         0.007000     -0.000959     -0.002971
     -3.11991      3.48483     -9.12802         0.007815      0.006249     -0.000854
     -1.32970      3.48483    -14.53473        -0.006137     -0.004582      0.004437
     -0.71057     -6.76023    -12.19511        -0.002386     -0.002559     -0.006799
     -2.50078     -6.76023     -6.78840        -0.005810     -0.006001     -0.005489
     -1.69826      1.69840     -9.41640         0.000594     -0.003514     -0.010108
     -3.48847      1.69840     -4.00968         0.013419      0.005874     -0.013213
     -5.68786      3.27330     -5.94030         0.004123      0.007261      0.000093
     -3.89764      3.27330    -11.34702        -0.002147      0.002187      0.009327
     -4.84112      1.86778     -8.62078        -0.005901     -0.032241      0.023128
     -3.05091      1.86778    -14.02749         0.000037      0.007687      0.015340
     -3.13875     -4.88271    -14.36171        -0.001543     -0.000000      0.005463
     -4.92896     -4.88271     -8.95499        -0.002739     -0.000000      0.006748
     -4.84112     -1.86778     -8.62078        -0.005901      0.032241      0.023128
     -3.05091     -1.86778    -14.02749         0.000037     -0.007687      0.015340
     -5.68786     -3.27330     -5.94030         0.004123     -0.007261      0.000093
     -3.89764     -3.27330    -11.34702        -0.002147     -0.002187      0.009327
     -1.35988     -6.59358     -2.44807         0.000974      0.005401     -0.003719
      0.43033     -6.59358     -7.85479        -0.011460     -0.002815      0.004842
     -0.57195     -8.25323     -4.93486         0.004602      0.004004     -0.000555
      1.21826     -8.25323    -10.34158         0.001808     -0.001321     -0.002100
     -0.57631     -4.88271     -5.14895        -0.002842     -0.000000      0.014951
      1.21390     -4.88271    -10.55566        -0.023556      0.000000      0.002484
     -0.57195     -1.51219     -4.93486         0.004602     -0.004004     -0.000555
      1.21826     -1.51219    -10.34158         0.001808      0.001321     -0.002100
     -1.35988     -3.17184     -2.44807         0.000974     -0.005401     -0.003719
      0.43033     -3.17184     -7.85479        -0.011460      0.002815      0.004842
     -1.69826     -1.69840     -9.41640         0.000594      0.003514     -0.010108
     -3.48847     -1.69840     -4.00968         0.013419     -0.005874     -0.013213
     -0.71057     -3.00520    -12.19511        -0.002386      0.002559     -0.006799
     -2.50078     -3.00520     -6.78840        -0.005810      0.006001     -0.005489
     -2.43433      0.00000     -6.39090        -0.018382     -0.000000     -0.000051
     -0.64412      0.00000    -11.79761         0.000726     -0.000000      0.010008
     -5.39855     -0.00000     -6.27563         0.362741      0.000000     -0.999877
     -3.60205     -0.00000    -11.70133        -0.003484     -0.000000      0.031372
      0.43836      0.00000     -7.65363        -0.009388      0.000000      0.005251
     -1.35186      0.00000     -2.24692         0.014605      0.000000     -0.006802
     -3.49798     -4.88271     -3.76780         0.020104     -0.000000     -0.008150
     -1.70777     -4.88271     -9.17451        -0.010730     -0.000000      0.003212
 -----------------------------------------------------------------------------------
    total drift:                                0.010506      0.000017     -0.077566
```

## Frequencies at the wave vectors that the supercell holds, in THz

(0.500, 0.500, 0.500): 1.92 2.15 2.53 2.69 2.99 3.27 3.52 3.54 3.68 3.73 3.87 3.98 4.14 4.24 4.42 4.48 4.56 4.69 4.76 4.90 5.01 5.13 5.22 5.24 5.47 5.59 5.69 5.74 5.86 5.92 6.05 6.10 6.27 6.31 6.46 6.62 6.65 6.72 6.88 6.96 7.01 7.07 7.12 7.46 7.47 7.53 7.89 8.02 8.02 8.13 8.21 8.27 8.34 8.45 8.57 8.58 9.03 9.05 9.16 9.35 9.43 9.96 10.03 10.20 10.30 10.45 10.76 11.05 11.07 11.39 11.58 11.75 11.83 11.87 12.17 12.38 12.43 13.09 13.21 13.30 13.63 13.88 14.02 14.13 14.61 15.15 15.46 15.70 16.39 16.42 16.85 17.61 18.63 20.48 23.59 24.52 24.64 24.82 26.10

Further known sources of error: the phonons' missing dipole–dipole term; the form of the fit or interpolation.
